# Thermal expansion and heat capacity: TiMn2Se4O2, polymorph S27

The nominal charges in TiMn2Se4O2 are Ti +4, Mn +4, Se -2 and O -2.

Thermal expansion and heat capacity of polymorph S27, from harmonic phonons in the learned potential
| At 300 K | Value | Error bar | The bar covers |
| --- | --- | --- | --- |
| Volume expansion, first order (10⁻⁶/K) | 71.3 | ±66.7 | supercell, mesh and strain; the two theories |
| Grüneisen parameter, αBV/Cv | 0.83 | ±0.77 | supercell, mesh and strain; the two theories |
| Cp (J/(K mol of atoms)) | 22.84 | ±0.92 | supercell, mesh and strain; the expansion's bar |
| Vibrational entropy (J/(K mol of atoms)) | 32.26 | ±0.01 | supercell, mesh and strain |
| Static bulk modulus (GPa) | 22.3 | ±0.1 | supercell, mesh and strain |
| Cp (J/(g K)) | 0.407 | ±0.016 | supercell, mesh and strain; the expansion's bar |
| Debye temperature of the hot limit, from the mean square frequency (K) | 479 | not calculated | nothing |

Linear expansion of S27 at 300 K, to first order (10⁻⁶/K)
| Run | Along a | Along b | Along c | Least principal value | Middle | Greatest |
| --- | --- | --- | --- | --- | --- | --- |
| Main | 11.8 | 11.8 | 47.3 | 11.7 | 11.8 | 47.7 |
| Repeated with other settings | 12.3 | 11.0 | 45.8 | 11.0 | 12.2 | 46.2 |

Against temperature
| T (K) | Volume expansion, first order (10⁻⁶/K) | Volume expansion, quasi-harmonic over volume (10⁻⁶/K) | Cp, first order (J/(g K)) | Bulk modulus, quasi-harmonic over volume (GPa) |
| --- | --- | --- | --- | --- |
| 100 | 61.7 | 84.1 | 0.254 | 19.2 |
| 200 | 69.2 | none | 0.363 | none |
| 300 | 71.3 | none | 0.407 | none |
| 400 | 72.2 | none | 0.428 | none |
| 600 | 72.8 | none | 0.450 | none |

Sources of the error bar on the first-order volume expansion of S27, added in quadrature
| Source | Arithmetic | Change (10⁻⁶/K) |
| --- | --- | --- |
| supercell, mesh and strain | 69.46 − 71.27 | −1.81 |
| the two theories | (100.15 − 66.81) × 300/150 | 66.68 |

Limits and warnings
No bar covers anharmonicity beyond the quasi-harmonic level or the functional's error.
The potential has no spins, so magnetic order, its heat capacity and its coupling to the lattice are left out.
In S27 52% of the rms force at 600 K isn't harmonic, so its values at that temperature and above are rough.
For Ti in S27 45% of the rms force isn't harmonic at 300 K, so that element's motion is rough from there.
No separate long-range electric term is added to the phonons, so the splitting of longitudinal from transverse optical modes is missing at Γ and rough near it.
Values above room temperature assume that the phase survives.

Wall time and hardware
The relaxation and the phonons at rest, under strain and at each volume, with their tests, in the learned potential, for S27 (18 atoms in the cell): 107 s on one H100 and 20 CPU cores, both shared with up to five other calculations.
